# Self-consistent phonons for S2: Ba2AuF7

Its self-consistent runs, the preliminary ones and those for corrections included. Energies and band edges depend on the cutoff and k-points, and different programs and functionals share no zero. A gap that is reported also takes in k-points off these meshes
| Program | Functional | Cutoff (eV) | Cell | Å³/atom | k-points | Energy (eV) | Band edges on its mesh (eV) | Pressure (GPa) | Largest force (eV/Å) |
| --- | --- | --- | --- | --- | --- | --- | --- | --- | --- |
| Our DFT code | r2scan+rvv10 | 500 | Ba4Au2F14 | 16.208 | 14 | −61521.88424 | 4.6777 6.7463 | −0.278 | 0.0694 |
| Our DFT code | r2scan+rvv10 | 500 | Ba4Au2F14 | 16.169 | 14 | −61521.88579 | 4.7157 6.8162 | −0.020 | 0.0097 |
| Our DFT code | r2scan+rvv10 | 500 | Ba4Au2F14 | 16.169 | 39 | −61521.88582 | 4.7198 6.8034 | −0.020 | 0.0096 |
| Our DFT code | r2scan+rvv10 | 500 | Ba4Au2F14 | 16.169 | 18 | −61521.88587 | 4.6946 6.8203 | −0.020 | 0.0096 |
| Our DFT code | r2scan+rvv10 | 500 | Ba8Au4F28 | 16.580 | 9 | −123041.56825 | 4.6169 6.2360 | −0.526 | 2.3599 |
| Our DFT code | r2scan+rvv10 | 500 | Ba8Au4F28 | 16.580 | 9 | −123042.09800 | 4.3653 6.0561 | −1.447 | 2.7711 |
| Our DFT code | r2scan+rvv10 | 500 | Ba8Au4F28 | 16.580 | 9 | −123041.73248 | 4.4691 6.3136 | −0.686 | 3.0560 |
| Our DFT code | r2scan+rvv10 | 500 | Ba8Au4F28 | 16.580 | 9 | −123042.15094 | 4.6991 6.5848 | 0.236 | 2.3178 |
| Our DFT code | r2scan+rvv10 | 500 | Ba8Au4F28 | 16.580 | 9 | −123041.95879 | 4.3118 6.3200 | −0.403 | 2.0150 |
| Our DFT code | r2scan+rvv10 | 500 | Ba8Au4F28 | 16.580 | 9 | −123041.79190 | 4.5333 6.2439 | −0.967 | 2.3854 |
| Our DFT code | r2scan+rvv10 | 500 | Ba8Au4F28 | 16.580 | 9 | −123041.96075 | 4.5348 6.3361 | −0.767 | 2.7186 |
| Our DFT code | r2scan+rvv10 | 500 | Ba8Au4F28 | 16.580 | 9 | −123041.85137 | 4.3308 6.2986 | 0.469 | 2.4353 |
| Our DFT code | r2scan+rvv10 | 500 | Ba8Au4F28 | 16.580 | 9 | −123041.84435 | 4.5426 6.1789 | −0.607 | 2.5199 |
| Our DFT code | r2scan+rvv10 | 500 | Ba8Au4F28 | 16.580 | 9 | −123042.21633 | 4.4616 6.1757 | −0.993 | 2.2521 |
| Our DFT code | r2scan+rvv10 | 500 | Ba8Au4F28 | 16.580 | 9 | −123042.01200 | 4.5950 6.3116 | 0.053 | 1.8549 |
| Our DFT code | r2scan+rvv10 | 500 | Ba8Au4F28 | 16.580 | 9 | −123042.49706 | 4.4033 6.4011 | −0.352 | 2.0150 |
| Our DFT code | r2scan+rvv10 | 500 | Ba8Au4F28 | 16.580 | 9 | −123042.11108 | 4.5252 6.2807 | −1.296 | 1.8734 |
| Our DFT code | r2scan+rvv10 | 500 | Ba8Au4F28 | 16.580 | 9 | −123041.84860 | 4.4458 5.9011 | −0.664 | 3.0115 |
